# A search for the whole electrode reaction for S1: MnAsTe4F

Its self-consistent runs, the preliminary ones and those for corrections included. Energies and band edges depend on the cutoff and k-points, and different programs and functionals share no zero
| Program | Functional | Cutoff (eV) | Cell | Å³/atom | k-points | Energy (eV) | Pressure (GPa) | Largest force (eV/Å) |
| --- | --- | --- | --- | --- | --- | --- | --- | --- |
| VASP | r2scan+rvv10 (spin) | 500 | Te6As4 | 30.894 | 9 | −208.63854 |  | 0.1947 |
| VASP | r2scan+rvv10 | 600 | Te6As4 | 29.605 | 9 | −208.73645 | −0.020 | 0.0151 |
| VASP | r2scan+rvv10 | 600 | Te6As4 | 29.605 | 29 | −208.77343 | −0.001 | 0.0974 |
| VASP | r2scan+rvv10 (spin) | 500 | Mn1Te2 | 28.590 | 12 | −67.66886 |  | 0.1102 |
| VASP | r2scan+rvv10 (spin) | 600 | Mn1Te2 | 26.371 | 24 | −67.75947 | −0.021 | 0.0014 |
| VASP | r2scan+rvv10 (spin) | 600 | Mn1Te2 | 26.341 | 24 | −67.75934 | −0.006 | 0.0045 |
| VASP | r2scan+rvv10 (spin) | 500 | Mn2Te4 | 26.341 | 78 | −135.31860 |  | 0.0930 |
| VASP | r2scan+rvv10 (spin) | 500 | Mn1Te2 | 26.341 | 65 | −67.76427 |  | 0.0198 |
| VASP | r2scan+rvv10 (spin) | 500 | Mn1Te2 | 26.341 | 50 | −67.76738 |  | 0.0297 |
| VASP | r2scan+rvv10 (spin) | 500 | Mn2Te4 | 26.341 | 25 | −135.35837 |  | 0.1748 |
| VASP | r2scan+rvv10 (spin) | 500 | Mn2Te4 | 26.341 | 66 | −135.28787 |  | 0.0666 |
| VASP | r2scan+rvv10 (spin) | 600 | Mn1Te2 | 26.341 | 173 | −67.77096 | 0.084 | 0.0044 |
| VASP | r2scan+rvv10 (spin) | 500 | Mn1Te2 | 28.590 | 40 | −67.71774 |  | 0.1965 |
| VASP | r2scan+rvv10 (spin) | 500 | Mn2Te4 | 28.590 | 78 | −135.26511 |  | 0.1144 |
| VASP | r2scan+rvv10 (spin) | 500 | Mn1Te2 | 28.590 | 65 | −67.71572 |  | 0.1742 |
| VASP | r2scan+rvv10 (spin) | 500 | Te1Mn1F2 | 21.337 | 10 | −54.59274 |  | 0.1096 |
| VASP | r2scan+rvv10 (spin) | 600 | Te1Mn1F2 | 20.417 | 14 | −54.68551 | 0.010 | 0.0028 |
| VASP | r2scan+rvv10 (spin) | 500 | Te2Mn2F4 | 20.417 | 31 | −109.35763 |  | 0.0177 |
| VASP | r2scan+rvv10 (spin) | 500 | Te1Mn1F2 | 20.417 | 28 | −54.68816 |  | 0.0008 |
| VASP | r2scan+rvv10 (spin) | 500 | Te1Mn1F2 | 20.417 | 21 | −54.67830 |  | 0.0007 |
| VASP | r2scan+rvv10 (spin) | 500 | Te2Mn2F4 | 20.417 | 14 | −109.37866 |  | 0.0117 |
| VASP | r2scan+rvv10 (spin) | 600 | Te1Mn1F2 | 20.417 | 160 | −54.66231 | 0.278 | 0.0032 |
| VASP | r2scan+rvv10 (spin) | 500 | Te1Mn1F1 | 21.511 | 13 | −48.25996 |  | 0.0753 |
| VASP | r2scan+rvv10 (spin) | 600 | Te1Mn1F1 | 20.163 | 28 | −48.33670 | −0.048 | 0.0054 |
| VASP | r2scan+rvv10 (spin) | 600 | Te1Mn1F1 | 20.076 | 24 | −48.37193 | 0.004 | 0.0092 |
| VASP | r2scan+rvv10 (spin) | 500 | Te2Mn2F2 | 20.076 | 86 | −96.71466 |  | 0.0775 |
| VASP | r2scan+rvv10 (spin) | 500 | Te1Mn1F1 | 20.076 | 69 | −48.35582 |  | 0.0443 |
| VASP | r2scan+rvv10 (spin) | 500 | Te1Mn1F1 | 20.076 | 54 | −48.34782 |  | 0.0445 |
| VASP | r2scan+rvv10 (spin) | 500 | Te2Mn2F2 | 20.076 | 27 | −96.70219 |  | 0.0545 |
| VASP | r2scan+rvv10 (spin) | 500 | Te2Mn2F2 | 20.076 | 92 | −96.71463 |  | 0.0662 |
| VASP | r2scan+rvv10 (spin) | 500 | Te4Mn4F4 | 20.076 | 49 | −193.27560 |  | 0.1136 |
| VASP | r2scan+rvv10 (spin) | 600 | Te2Mn2F2 | 19.985 | 22 | −96.79231 | 0.032 | 0.0029 |
| VASP | r2scan+rvv10 (spin) | 600 | Te2Mn2F2 | 19.985 | 112 | −96.79501 | 0.062 | 0.0182 |
| VASP | r2scan+rvv10 (spin) | 500 | Te1Mn1F1 | 21.511 | 50 | −48.29878 |  | 0.1389 |
| VASP | r2scan+rvv10 (spin) | 500 | Te2Mn2F2 | 21.511 | 78 | −96.65507 |  | 0.0660 |
| VASP | r2scan+rvv10 (spin) | 500 | Te1Mn1F1 | 21.511 | 58 | −48.31128 |  | 0.0370 |
| VASP | r2scan+rvv10 (spin) | 600 | Te2Mn2F2 | 19.527 | 21 | −96.81198 | −0.013 | 0.0303 |
| VASP | r2scan+rvv10 (spin) | 600 | Te2Mn2F2 | 19.453 | 26 | −96.83683 | 0.029 | 0.0064 |
| VASP | r2scan+rvv10 (spin) | 500 | Mn2F4 | 13.054 | 12 | −60.77166 |  | 0.0052 |
| VASP | r2scan+rvv10 (spin) | 600 | Mn2F4 | 12.962 | 12 | −60.76404 | −0.040 | 0.0031 |
| VASP | r2scan+rvv10 (spin) | 500 | Mn2F4 | 12.962 | 12 | −60.83609 |  | 0.0489 |
| VASP | r2scan+rvv10 (spin) | 500 | Mn2F4 | 12.962 | 12 | −60.77121 |  | 0.0065 |
| VASP | r2scan+rvv10 (spin) | 500 | Mn4F8 | 12.962 | 6 | −121.60784 |  | 0.0743 |
| VASP | r2scan+rvv10 (spin) | 500 | Mn4F8 | 12.962 | 14 | −121.60605 |  | 0.0508 |
| VASP | r2scan+rvv10 (spin) | 500 | Mn2F4 | 12.962 | 16 | −60.77453 |  | 0.0072 |
| VASP | r2scan+rvv10 (spin) | 500 | Mn4F8 | 12.962 | 9 | −121.54481 |  | 0.0379 |
| VASP | r2scan+rvv10 (spin) | 500 | Mn2F4 | 12.962 | 15 | −60.77092 |  | 0.0069 |
| VASP | r2scan+rvv10 (spin) | 600 | Mn2F4 | 12.962 | 36 | −60.82879 | −0.723 | 0.0454 |
| VASP | r2scan+rvv10 (spin) | 500 | Li6As2 | 15.905 | 10 | −59.47556 |  | 0.0270 |
| VASP | r2scan+rvv10 | 600 | Li6As2 | 15.836 | 8 | −59.46528 | −0.003 | 0.0033 |
| VASP | r2scan+rvv10 | 600 | Li6As2 | 15.836 | 24 | −59.50529 | −0.176 | 0.0012 |
| VASP | r2scan+rvv10 (spin) | 500 | Li1F1 | 8.176 | 20 | −13.27824 |  | 0.0000 |
| VASP | r2scan+rvv10 | 600 | Li1F1 | 7.865 | 16 | −13.28396 | 0.098 | 0.0000 |
| VASP | r2scan+rvv10 | 600 | Li1F1 | 7.865 | 56 | −13.28395 | −0.220 | 0.0000 |
| VASP | r2scan+rvv10 (spin) | 500 | Li2Te1 | 23.031 | 8 | −36.88849 |  | 0.0000 |
| VASP | r2scan+rvv10 | 600 | Li2Te1 | 22.937 | 8 | −36.89956 | 0.004 | 0.0000 |
| VASP | r2scan+rvv10 | 600 | Li2Te1 | 22.937 | 20 | −36.91311 | −0.192 | 0.0000 |
| VASP | r2scan+rvv10 (spin) | 500 | Mn1 | 11.036 | 22 | −15.58073 |  | 0.0000 |
| VASP | r2scan+rvv10 (spin) | 600 | Mn1 | 11.104 | 72 | −15.58174 | −0.119 | 0.0000 |
| VASP | r2scan+rvv10 | 500 | Mn1 | 11.104 | 120 | −15.51126 |  | 0.0000 |
| VASP | r2scan+rvv10 (spin) | 500 | Mn1 | 11.104 | 120 | −15.57607 |  | 0.0000 |
| VASP | r2scan+rvv10 (spin) | 500 | Mn2 | 11.104 | 169 | −31.43055 |  | 0.0000 |
| VASP | r2scan+rvv10 (spin) | 500 | Mn1 | 11.104 | 119 | −15.57558 |  | 0.0000 |
| VASP | r2scan+rvv10 (spin) | 500 | Mn2 | 11.104 | 175 | −31.82110 |  | 0.0000 |
| VASP | r2scan+rvv10 (spin) | 500 | Mn4 | 11.104 | 111 | −62.94173 |  | 0.7838 |
| VASP | r2scan+rvv10 (spin) | 500 | Mn1 | 11.104 | 145 | −15.57616 |  | 0.0000 |
| VASP | r2scan+rvv10 (spin) | 500 | Mn4 | 11.104 | 89 | −63.39986 |  | 0.0000 |
| VASP | r2scan+rvv10 (spin) | 500 | Mn4 | 11.104 | 282 | −63.21919 |  | 0.6366 |
| VASP | r2scan+rvv10 (spin) | 500 | Mn1 | 12.671 | 120 | −15.63864 |  | 0.0000 |
| VASP | r2scan+rvv10 (spin) | 500 | Mn2 | 12.671 | 169 | −31.68986 |  | 0.0000 |
| VASP | r2scan+rvv10 (spin) | 500 | Mn1 | 12.671 | 119 | −15.63880 |  | 0.0000 |
| VASP | r2scan+rvv10 (spin) | 600 | Mn2 | 14.688 | 90 | −32.12107 | 0.279 | 0.0000 |
| VASP | r2scan+rvv10 (spin) | 600 | Mn2 | 14.745 | 70 | −32.12750 | 0.053 | 0.0000 |
| VASP | r2scan+rvv10 (spin) | 600 | Mn4 | 13.713 | 24 | −63.86287 | 0.180 | 0.0016 |
| VASP | r2scan+rvv10 (spin) | 600 | Mn4 | 13.600 | 20 | −63.84294 | −0.063 | 0.0047 |
| VASP | r2scan+rvv10 (spin) | 600 | Mn2 | 14.577 | 98 | −31.90357 | −0.273 | 0.0000 |
| VASP | r2scan+rvv10 (spin) | 600 | Mn2 | 14.571 | 80 | −31.90055 | −0.073 | 0.0000 |
| VASP | r2scan+rvv10 (spin) | 600 | Mn2 | 14.745 | 322 | −32.12316 | 0.148 | 0.0000 |
| VASP | r2scan+rvv10 (spin) | 500 | Mn1 | 11.036 | 120 | −15.57508 |  | 0.0000 |
| VASP | r2scan+rvv10 (spin) | 500 | Mn2 | 11.036 | 175 | −31.80678 |  | 0.0000 |
| VASP | r2scan+rvv10 (spin) | 500 | Mn1 | 11.036 | 119 | −15.57331 |  | 0.0000 |
| VASP | r2scan+rvv10 (spin) | 600 | Mn2 | 14.753 | 90 | −32.12086 | −0.023 | 0.0000 |
| VASP | r2scan+rvv10 (spin) | 600 | Mn2 | 14.772 | 70 | −32.12743 | −0.023 | 0.0000 |
| VASP | r2scan+rvv10 (spin) | 500 | Mn1 | 15.770 | 104 | −15.77900 |  | 0.0000 |
| VASP | r2scan+rvv10 (spin) | 500 | Mn2 | 15.770 | 144 | −31.95733 |  | 0.0000 |
| VASP | r2scan+rvv10 (spin) | 500 | Mn2 | 15.770 | 144 | −31.76391 |  | 0.0000 |
